# Searches of neighbouring compositions: Ba4SnW3O14

DFT here is VASP in r²SCAN+rVV10. “The potential” is a learned interatomic potential.

Ba3W2O9, as DFT relaxed it:
C2; a 9.911, b 5.725, c 7.673, α 90.0, β 115.5, γ 90.0
Ba 2b 0.000 0.591 0.500
Ba 4c 0.788 0.592 0.864
W 4c 0.395 0.593 0.684
O 4c 0.752 0.329 0.497
O 4c 0.017 0.851 0.813
O 4c 0.982 0.328 0.184
O 4c 0.721 0.589 0.186
O 2b 0.000 0.086 0.500
Ba has 12 O at 2.76–3.08 Å; W has 6 O at 1.81–2.14 Å.

The relaxation of Ba3W2O9 on the coarser k-mesh, printed by the script:
step   energy/eV  volume/Å³  force/(eV/Å)  pressure/GPa  cycles
   1     -282.05    194.667        0.2403         1.477       9
   2  -282.06072    196.397        0.0162         0.119      17
   3  -282.06087    196.528        0.0122        -0.019      16

VASP's OSZICAR for Ba3W2O9, on the final 5×5×4 k-mesh:
       N       E                     dE             d eps       ncg     rms          rms(c)
DAV:   1    -0.282130582906E+03   -0.28213E+03   -0.37410E+00  7344   0.137E+01    0.617E+01
DAV:   2    -0.282066898748E+03    0.63684E-01   -0.30164E-01  9456   0.639E+00    0.369E+01
DAV:   3    -0.282078381686E+03   -0.11483E-01   -0.89177E-02  8488   0.261E+00    0.378E+00
DAV:   4    -0.282060864862E+03    0.17517E-01   -0.32873E-02  8808   0.171E+00    0.415E-01
DAV:   5    -0.282061502571E+03   -0.63771E-03   -0.64015E-03  8000   0.517E-01    0.874E-01
DAV:   6    -0.282061313685E+03    0.18889E-03   -0.94507E-04  9064   0.288E-01    0.147E-01
DAV:   7    -0.282061244083E+03    0.69601E-04   -0.23891E-04  7656   0.957E-02    0.279E-01
DAV:   8    -0.282061237909E+03    0.61740E-05   -0.73793E-05  8096   0.500E-02    0.186E-02
DAV:   9    -0.282061234326E+03    0.35837E-05   -0.49433E-06  4472   0.258E-02
   1 F= -.28206123E+03 E0= -.28206123E+03  d E =-.343710E-52

Ba4SnW2O12, as DFT relaxed it:
R-3m; a 5.750, b 5.750, c 27.893, α 90.0, β 90.0, γ 120.0
Ba 6c 0.667 0.333 0.200
Ba 6c 0.667 0.333 0.043
Sn 3a 0.000 0.000 0.000
W 6c 0.333 0.667 0.245
O 18h 0.175 0.825 0.213
O 18h 0.171 0.829 0.042
Ba has 12 O at 2.77–3.07 Å; Sn has 6 O at 2.07 Å; W has 6 O at 1.82–2.06 Å.

The relaxation of Ba4SnW2O12 on the coarser k-mesh, printed by the script:
step   energy/eV  volume/Å³  force/(eV/Å)  pressure/GPa  cycles
   1  -363.84945    263.449        0.2512         1.719      11
   2  -363.86992     266.22        0.0243         0.045      21
   3  -363.86984    266.236        0.0087         0.049      19

VASP's OSZICAR for Ba4SnW2O12, on the final 5×5×3 k-mesh:
       N       E                     dE             d eps       ncg     rms          rms(c)
DAV:   1    -0.364152922596E+03   -0.36415E+03   -0.57144E+00  8432   0.165E+01    0.652E+01
DAV:   2    -0.363874362425E+03    0.27856E+00   -0.91601E-01  9414   0.884E+00    0.370E+01
DAV:   3    -0.363888283262E+03   -0.13921E-01   -0.17352E-01  9096   0.429E+00    0.720E+00
DAV:   4    -0.363869700673E+03    0.18583E-01   -0.48243E-02  9386   0.227E+00    0.698E-01
DAV:   5    -0.363870904781E+03   -0.12041E-02   -0.15724E-02  9288   0.729E-01    0.645E-01
DAV:   6    -0.363870764902E+03    0.13988E-03   -0.19698E-03  9162   0.495E-01    0.124E-01
DAV:   7    -0.363870746701E+03    0.18201E-04   -0.66896E-04  8816   0.195E-01    0.204E-01
DAV:   8    -0.363870700782E+03    0.45920E-04   -0.24978E-04  8588   0.135E-01    0.297E-02
DAV:   9    -0.363870697269E+03    0.35123E-05   -0.51565E-05  7416   0.424E-02
   1 F= -.36387070E+03 E0= -.36387070E+03  d E =-.641145E-19

Ba5W3O14, as DFT relaxed it:
P1; a 5.833, b 5.869, c 11.825, α 78.1, β 77.3, γ 60.9
Ba 0.380 0.232 0.091
Ba 0.119 0.991 0.868
Ba 0.991 0.855 0.255
Ba 0.850 0.740 0.666
Ba 0.249 0.119 0.475
W 0.625 0.489 0.351
W 0.539 0.412 0.606
W 0.746 0.611 0.992
O 0.966 0.349 0.280
O 0.365 0.224 0.668
O 0.856 0.255 0.058
O 0.396 0.679 0.047
O 0.888 0.720 0.076
O 0.600 0.931 0.892
O 0.993 0.477 0.863
O 0.363 0.703 0.682
O 0.483 0.826 0.280
O 0.292 0.596 0.479
O 0.729 0.164 0.475
O 0.726 0.599 0.478
O 0.480 0.348 0.283
O 0.840 0.234 0.673
Ba has 8 to 12 O at 2.57–3.20 Å; W has 5 or 6 O at 1.79–2.11 Å, not counting any longer bonds; W–W contacts of 2.93 Å.

The relaxation of Ba5W3O14 on the coarser k-mesh, printed by the script:
step   energy/eV  volume/Å³  force/(eV/Å)  pressure/GPa  cycles
   1  -441.97806    340.438        0.2022         1.019      12
   2   -441.9878    342.752        0.0366        -0.064      17

VASP's OSZICAR for Ba5W3O14, on the final 5×5×2 k-mesh:
       N       E                     dE             d eps       ncg     rms          rms(c)
DAV:   1    -0.442005615778E+03   -0.44201E+03   -0.61545E+00  8544   0.164E+01    0.702E+01
DAV:   2    -0.441999393445E+03    0.62223E-02   -0.30607E-01 10952   0.507E+00    0.468E+01
DAV:   3    -0.442006759961E+03   -0.73665E-02   -0.23322E-01  9896   0.222E+00    0.621E+00
DAV:   4    -0.441990375742E+03    0.16384E-01   -0.62173E-02  9584   0.147E+00    0.669E-01
DAV:   5    -0.441989917343E+03    0.45840E-03   -0.13440E-02  9696   0.473E-01    0.378E-01
DAV:   6    -0.441989830591E+03    0.86752E-04   -0.11846E-03 10160   0.280E-01    0.288E-01
DAV:   7    -0.441989862585E+03   -0.31994E-04   -0.37910E-04 10200   0.844E-02    0.153E-01
DAV:   8    -0.441989833437E+03    0.29148E-04   -0.24336E-04  8568   0.106E-01    0.326E-02
DAV:   9    -0.441989830721E+03    0.27154E-05   -0.30027E-05  7280   0.384E-02
   1 F= -.44198983E+03 E0= -.44198983E+03  d E =-.524618E-35

BaSnO2, as DFT relaxed it:
Pbcm; a 7.437, b 7.477, c 5.859, α 90.0, β 90.0, γ 90.0
Ba 4d 0.634 0.924 0.250
Sn 4d 0.859 0.384 0.250
O 4d 0.677 0.586 0.250
O 4c 0.709 0.250 0.500
Ba has 6 O at 2.55–2.95 Å (and the next at 3.21); Sn has 3 O at 2.03–2.10 Å.

The relaxation of BaSnO2 on the coarser k-mesh, printed by the script:
step   energy/eV  volume/Å³  force/(eV/Å)  pressure/GPa  cycles
   1  -289.69457    322.457        0.2637         0.986      14
   2  -289.69453    328.944        0.2592         0.119      15
   3  -289.70779    325.843        0.0247        -0.029      13
   4  -289.70889    325.799        0.0186        -0.011      14

VASP's OSZICAR for BaSnO2, on the final 4×3×3 k-mesh:
       N       E                     dE             d eps       ncg     rms          rms(c)
DAV:   1    -0.289713869082E+03   -0.28971E+03   -0.43999E+00  4176   0.240E+01    0.243E+00
DAV:   2    -0.289693824870E+03    0.20044E-01   -0.51366E-01  4544   0.120E+01    0.127E+00
DAV:   3    -0.289708618436E+03   -0.14794E-01   -0.17304E-01  4608   0.354E+00    0.913E-01
DAV:   4    -0.289709806095E+03   -0.11877E-02   -0.21534E-02  4608   0.222E+00    0.738E-01
DAV:   5    -0.289712553200E+03   -0.27471E-02   -0.11332E-02  4520   0.785E-01    0.183E-01
DAV:   6    -0.289711831206E+03    0.72199E-03   -0.26748E-03  4608   0.808E-01    0.802E-02
DAV:   7    -0.289711798310E+03    0.32897E-04   -0.11544E-03  4584   0.256E-01    0.333E-02
DAV:   8    -0.289711760249E+03    0.38061E-04   -0.14620E-04  3480   0.126E-01    0.251E-02
DAV:   9    -0.289711638606E+03    0.12164E-03   -0.78168E-05  3032   0.160E-01    0.172E-02
DAV:  10    -0.289711660203E+03   -0.21597E-04   -0.79020E-06  2208   0.629E-02    0.359E-03
DAV:  11    -0.289711655227E+03    0.49760E-05   -0.44542E-06  2016   0.465E-02    0.284E-03
DAV:  12    -0.289711648792E+03    0.64348E-05   -0.36618E-06  2016   0.501E-02    0.184E-03
DAV:  13    -0.289711654811E+03   -0.60183E-05   -0.39623E-06  2016   0.299E-02    0.149E-03
DAV:  14    -0.289711652589E+03    0.22217E-05   -0.27884E-06  2016   0.451E-02
   1 F= -.28971165E+03 E0= -.28971165E+03  d E =-.406006E-23

Ba2SnO4, as DFT relaxed it:
I4/mmm; a 4.144, b 4.144, c 13.274, α 90.0, β 90.0, γ 90.0
Ba 4e 0.000 0.000 0.646
Sn 2a 0.000 0.000 0.000
O 4e 0.000 0.000 0.844
O 4c 0.000 0.500 0.000
Ba has 9 O at 2.63–2.93 Å; Sn has 6 O at 2.07 Å.

The relaxation of Ba2SnO4 on the coarser k-mesh, printed by the script:
step   energy/eV  volume/Å³  force/(eV/Å)  pressure/GPa  cycles
   1  -120.91309    115.098        0.0099        -1.096      11
   2  -120.91695     113.99        0.0027        -0.008      11

VASP's OSZICAR for Ba2SnO4, on the final 6×6×4 k-mesh:
       N       E                     dE             d eps       ncg     rms          rms(c)
DAV:   1    -0.120936649509E+03   -0.12094E+03   -0.20299E+00  6120   0.176E+01    0.181E+00
DAV:   2    -0.120917333485E+03    0.19316E-01   -0.17204E-01  6660   0.734E+00    0.111E+00
DAV:   3    -0.120918111163E+03   -0.77768E-03   -0.47083E-02  6812   0.204E+00    0.729E-01
DAV:   4    -0.120917991888E+03    0.11927E-03   -0.12845E-02  6640   0.231E+00    0.373E-01
DAV:   5    -0.120917753720E+03    0.23817E-03   -0.33694E-03  6472   0.124E+00    0.982E-02
DAV:   6    -0.120917663808E+03    0.89912E-04   -0.31864E-04  6528   0.234E-01    0.670E-02
DAV:   7    -0.120917674036E+03   -0.10228E-04   -0.45783E-05  6444   0.708E-02    0.819E-03
DAV:   8    -0.120917670959E+03    0.30773E-05   -0.42657E-06  4272   0.650E-02    0.102E-02
DAV:   9    -0.120917671057E+03   -0.98015E-07   -0.22184E-06  3800   0.323E-02
   1 F= -.12091767E+03 E0= -.12091767E+03  d E =-.269098E-17

The lowest states of the two searches for Ba3W2O9, in the potential:
group    atoms  Å³/atom  meV/atom
C2          14    13.90       0.0
Cm          14    13.90       0.0
R-3c        28    14.51       4.5
R-3c        28    14.51       4.5
C2/m        56    14.33       5.0
P63/mmc     28    14.47       7.1
P63/mmc     28    14.47       7.1
C2/m        42    14.45       7.5
C2/m        42    14.45       7.5
Cm          28    14.34      16.1
Cm          28    14.41      27.7
Cm          28    14.41      27.7

The lowest of them:
C2; a 9.887, b 5.712, c 7.641, α 90.0, β 115.5, γ 90.0
Ba 2b 0.000 0.591 0.500
Ba 4c 0.787 0.593 0.861
W 4c 0.395 0.593 0.686
O 4c 0.752 0.327 0.497
O 4c 0.017 0.850 0.813
O 4c 0.981 0.329 0.183
O 4c 0.721 0.589 0.185
O 2b 0.000 0.086 0.500
Ba has 12 O at 2.76–3.06 Å; W has 6 O at 1.81–2.15 Å.

The lowest states of the two searches for Ba4W3O13, in the potential:
group  atoms  Å³/atom  meV/atom
Cm        20    15.76       0.0
Cm        20    15.76       0.0
P1        40    15.63       1.7
P1        20    17.45       6.9
P1        20    17.45       6.9
Pm        20    15.34      10.5
P1        40    15.64      14.3
P1        40    17.77      16.6
P1        20    17.67      17.1
C2/m      40    15.85      21.4
Cc        40    16.01      25.5
Cm        20    15.98      25.8

The lowest of them:
Cm; a 13.499, b 5.813, c 8.200, α 90.0, β 101.6, γ 90.0
Ba 2a 0.546 0.000 0.330
Ba 2a 0.726 0.000 0.853
Ba 2a 0.843 0.000 0.427
Ba 2a 0.517 0.500 0.038
W 2a 0.684 0.500 0.444
W 2a 0.781 0.500 0.149
W 2a 0.952 0.500 0.779
O 4b 0.887 0.766 0.772
O 2a 0.544 0.500 0.374
O 2a 0.539 0.000 0.976
O 4b 0.698 0.249 0.571
O 4b 0.868 0.262 0.142
O 4b 0.685 0.718 0.235
O 2a 0.830 0.500 0.417
O 2a 0.704 0.500 0.944
O 2a 0.536 0.000 0.640
Ba has 10 or 11 O at 2.57–3.13 Å (and the next at 3.14); W has 4 to 6 O at 1.76–2.13 Å (and the next at 2.16); W–W contacts of 2.97 Å.

The lowest states of the two searches for Ba5W3O14, in the potential:
group  atoms  Å³/atom  meV/atom
P1        22    15.47       0.0
P1        44    15.62      10.9
P-1       44    14.99      24.6
P1        44    15.62      28.7
P1        22    14.92      32.3
P1        22    14.92      32.3
P1        22    16.09      41.1
Cm        22    15.13      43.5
Cm        22    15.01      44.8
P1        44    17.31      47.4
C2        44    14.73      48.0
P1        44    17.22      48.2

The lowest of them:
P1; a 5.816, b 5.853, c 11.804, α 78.1, β 77.4, γ 60.9
Ba 0.380 0.232 0.090
Ba 0.118 0.993 0.868
Ba 0.990 0.854 0.255
Ba 0.851 0.741 0.664
Ba 0.249 0.119 0.475
W 0.625 0.488 0.351
W 0.540 0.412 0.606
W 0.746 0.612 0.991
O 0.965 0.347 0.281
O 0.367 0.223 0.669
O 0.855 0.254 0.057
O 0.394 0.680 0.045
O 0.888 0.715 0.077
O 0.600 0.936 0.894
O 0.992 0.481 0.863
O 0.364 0.705 0.681
O 0.482 0.826 0.280
O 0.292 0.596 0.480
O 0.729 0.163 0.475
O 0.727 0.599 0.478
O 0.479 0.347 0.283
O 0.843 0.235 0.673
Ba has 7 to 12 O at 2.57–3.19 Å; W has 5 or 6 O at 1.79–2.11 Å, not counting any longer bonds; W–W contacts of 2.92 Å.

The lowest states of the two searches for Ba4SnW3O15, in the potential:
group  atoms  Å³/atom  meV/atom
P1        23    15.46       0.0
P1        23    15.64       3.7
P1        23    15.40       4.2
P-1       46    15.04       4.4
P1        23    15.85       5.2
P1        23    15.02       7.6
P1        23    15.87      10.6
P1        23    15.03      10.8
P1        23    15.38      11.2
P1        23    15.35      11.3
P1        46    15.92      11.6
P3m1      23    15.11      13.0

The lowest of them:
P1; a 7.187, b 7.214, c 7.348, α 101.1, β 98.5, γ 103.7
Ba 0.538 0.856 0.422
Ba 0.890 0.779 0.012
Ba 0.466 0.198 0.992
Ba 0.989 0.386 0.400
Sn 0.356 0.675 0.825
W 0.527 0.377 0.547
W 0.954 0.264 0.891
W 0.064 0.916 0.527
O 0.741 0.301 0.635
O 0.112 0.212 0.075
O 0.900 0.995 0.360
O 0.132 0.759 0.340
O 0.761 0.039 0.826
O 0.886 0.750 0.602
O 0.105 0.172 0.701
O 0.545 0.500 0.818
O 0.501 0.848 0.065
O 0.098 0.528 0.853
O 0.359 0.554 0.544
O 0.287 0.894 0.714
O 0.838 0.405 0.048
O 0.604 0.445 0.343
O 0.347 0.148 0.459
Ba has 8 or 9 O at 2.58–3.07 Å (and the next at 3.17); Sn has 5 O at 1.94–2.08 Å; W has 5 O at 1.76–2.03 Å (and the next at 2.34).

The lowest states of the two searches for Ba4SnW2O12, in the potential:
group  atoms  Å³/atom  meV/atom
R-3m      19    13.87       0.0
R-3m      19    13.87       0.0
R-3m      19    14.45      41.5
R-3m      19    14.45      41.5
R3m       19    14.58      42.6
R3m       19    14.58      42.6
P1        38    14.10      59.4
P3m1      19    14.63      65.1
Cm        38    14.44      70.3
C2/m      19    14.79      80.1
P-3m1     19    14.81      83.1
C2/m      19    15.07     101.0

The lowest of them:
R-3m; a 5.733, b 5.733, c 27.769, α 90.0, β 90.0, γ 120.0
Ba 6c 0.000 0.000 0.867
Ba 6c 0.000 0.000 0.709
Sn 3a 0.000 0.000 0.000
W 6c 0.667 0.333 0.911
O 18h 0.508 0.492 0.879
O 18h 0.504 0.496 0.709
Ba has 12 O at 2.77–3.04 Å; Sn has 6 O at 2.06 Å; W has 6 O at 1.82–2.07 Å.

The lowest states of the two searches for Ba2SnWO6, in the potential:
group  atoms  Å³/atom  meV/atom
P-1       20    17.68       0.0
P-1       20    17.67       0.0
P-1       20    17.37       1.3
P-1       20    17.38       1.3
P1        20    16.70       2.9
P21       20    16.39       3.8
P1        20    17.16       5.9
P1        20    17.16       5.9
P21/c     40    16.45       6.7
P1        40    16.48       7.2
P-1       20    16.29       7.5
P21/c     40    16.41       8.0

The lowest of them:
P-1; a 7.271, b 7.286, c 7.509, α 83.5, β 64.2, γ 81.4
Ba 2i 0.758 0.653 0.782
Ba 2i 0.723 0.040 0.249
Sn 2i 0.303 0.469 0.693
W 2i 0.724 0.165 0.765
O 2i 0.875 0.980 0.850
O 2i 0.341 0.705 0.011
O 2i 0.532 0.642 0.581
O 2i 0.326 0.009 0.369
O 2i 0.569 0.743 0.174
O 2i 0.112 0.688 0.424
Ba has 7 or 8 O at 2.67–2.90 Å; Sn has 3 O at 2.06–2.07 Å; W has 5 O at 1.77–2.00 Å, not counting any longer bonds.

The lowest states of the two searches for BaSnWO5, in the potential:
group  atoms  Å³/atom  meV/atom
P21/m     16    15.84       0.0
P21/m     16    15.84       0.0
P-1       16    16.05       2.4
P-1       16    16.10       7.6
P-1       32    16.43       9.0
P1        32    15.84       9.5
P1        32    16.11       9.6
P1        32    15.89      10.0
P-1       32    15.75      10.9
P-1       16    16.93      14.3
P1        32    15.92      14.9
P-1       16    16.40      17.1

The lowest of them:
P21/m; a 4.702, b 5.568, c 9.809, α 90.0, β 99.3, γ 90.0
Ba 2e 0.738 0.750 0.852
Sn 2e 0.765 0.250 0.485
W 2e 0.227 0.250 0.777
O 4f 0.786 0.511 0.100
O 2e 0.593 0.250 0.757
O 4f 0.028 0.476 0.635
Ba has 10 O at 2.65–3.11 Å; Sn has 4 O at 2.16–2.24 Å; W has 5 O at 1.77–1.99 Å, not counting any longer bonds.

The lowest states of the two searches for BaSnO2, in the potential:
group    atoms  Å³/atom  meV/atom
Pbcm        16    20.15       0.0
Pbcm        16    20.15       0.0
P1          32    20.09      42.5
P1          32    20.10      45.3
P-1         16    18.89      45.9
P1          32    20.09      46.6
P21/c       16    19.17      46.7
P21          8    19.25      47.6
P21          8    19.25      47.6
Pnma        32    18.20      48.6
P212121     16    19.13      49.4
P1          32    20.51      50.5

The lowest of them:
Pbcm; a 7.412, b 7.446, c 5.842, α 90.0, β 90.0, γ 90.0
Ba 4d 0.635 0.925 0.250
Sn 4d 0.859 0.384 0.250
O 4d 0.678 0.586 0.250
O 4c 0.711 0.250 0.500
Ba has 6 O at 2.55–2.94 Å (and the next at 3.23); Sn has 3 O at 2.02–2.08 Å.

The lowest states of the two searches for BaSn2O3, in the potential:
group  atoms  Å³/atom  meV/atom
Pnma      24    20.26       0.0
Pnma      24    20.27       0.0
Pnma      24    20.09       2.9
Pnma      24    20.08       2.9
C2/c      24    20.19       3.4
Cm        36    20.16       3.6
P21/m     12    20.19       3.9
P21/m     12    20.17       3.9
Imm2      12    20.22       3.9
Imm2      12    20.23       3.9
P21/m     12    20.16       4.0
Pm        24    20.14       5.5

The lowest of them:
Pnma; a 6.248, b 7.967, c 9.770, α 90.0, β 90.0, γ 90.0
Ba 4c 0.475 0.250 0.526
Sn 8d 0.991 0.996 0.339
O 4c 0.104 0.250 0.692
O 8d 0.785 0.025 0.504
Ba has 6 O at 2.65–2.87 Å; Sn has 3 O at 2.07–2.08 Å.
